# Thermal conductivity of the lattice: Rb3Li2Tl2Ag2Sb9O27, polymorph S7

The nominal charges in Rb3Li2Tl2Ag2Sb9O27 are Rb +1, Li +1, Tl +1, Ag +1, Sb +5 and O -2.

Thermal conductivity of the lattice of polymorph S7, from three-phonon and isotope scattering in the learned potential (phono3py, relaxation times, with the terms between branches)
| T (K) | Mean over directions (W/(m K)) | Share from coherence between branches |
| --- | --- | --- |
| 100 | 4.19 | 5% |
| 200 | 3.01 | 17% |
| 300 | 2.45 | 29% |
| 600 | 1.81 | 50% |
| 900 | 1.54 | 61% |

At 300 K, in W/(m K)
| Mean | Error bar | Along a | Along b | Along c | Mean with 30 nm grains |
| --- | --- | --- | --- | --- | --- |
| 2.4 | ±0.5 | 1.31 | 4.90 | 1.74 | 2.01 |

Sources of the error bar of S7, added in quadrature
| Source | Arithmetic | Change (W/(m K)) |
| --- | --- | --- |
| Mesh, carried on to an endless one | (2.450 − 2.240)/(∛(100/36) − 1) | 0.518 |
| Range of the constants | 2.204 − 2.240 | −0.036 |

Diffusivity κ/C and effusivity √(κC) of S7, from the mean conductivity and the harmonic heat capacity
| T (K) | κ (W/(m K)) | C (MJ/(m³ K)) | Diffusivity (mm²/s) | Effusivity (W √s/(m² K)) |
| --- | --- | --- | --- | --- |
| 100 | 4.19 | 0.950 | 4.42 | 2000 |
| 300 | 2.45 | 2.17 | 1.13 | 2310 |
| 600 | 1.81 | 2.65 | 0.682 | 2190 |

The modes of S7 at 300 K, with medians weighted by the heat carried as particles
| Median frequency (THz) | Speed (km/s) | Lifetime (ps) | Mean free path (nm) |
| --- | --- | --- | --- |
| 5.0 | 3.20 | 2.6 | 7.6 |

Anharmonicity of S7
| T (K) | Width ÷ frequency, capped at 100%, mean by heat capacity | Heat capacity in overdamped modes | Anharmonic share of the rms force |
| --- | --- | --- | --- |
| 100 | 0.9% | 0.0% | 18% |
| 300 | 2.1% | 0.0% | 21% |
| 600 | 4.1% | 0.0% | 29% |

Limits and warnings
The bar is the mean's alone, and covers the mesh and the range of the third-order constants, but those constants weren't tested against DFT for S7. It doesn't cover the harmonic supercell's size, four-phonon scattering, the shift of frequencies with temperature or defects, which may matter more. The values along a, b and c understate the anisotropy: on the same mesh the principal values of S7 at 300 K are 0.444, 2.01 and 4.90 W/(m K).
With the force constants interpolated between the supercell's own wave vectors, S7 has imaginary modes down to 0.33i THz, which are left out of any sum that meets them. At q = (1/4, 0, −1/4) in the conventional cell's reciprocal axes, interpolation gives 0.33i THz, and a supercell that holds that wave vector gives 0.39 THz. So that mode is an artefact of the interpolation. False softness tends to overstate the atoms' thermal motion, and makes other values that hang on the lowest modes less sure.
For Ag in S7 44% of the rms force isn't harmonic at 300 K, so that element's motion is rough from there.
No separate long-range electric term is added to the phonons, so the splitting of longitudinal from transverse optical modes is missing at Γ and rough near it.
The values are for a perfect crystal, and assume that the phase survives at each temperature.

Wall time and hardware
The test of anharmonicity, the third-order constants and phono3py's three runs, in the learned potential, for S7 (45 atoms in the cell): 1,234 s on one H100 and 20 CPU cores, both shared with up to five other calculations.


The mesh misses the longest sound waves, which its part of the bar doesn't cover. In other structures that left the conductivity
  too low as a rule, most of all when cold.